# HSE06 under pressure for F1-1: Cs5K5Rb6Tl5Au6Cl18F9

Its self-consistent runs, the preliminary ones and those for corrections included. Energies and band edges depend on the cutoff and k-points, and different programs and functionals share no zero. A gap that is reported also takes in k-points off these meshes
| Program | Functional | Cutoff (eV) | Cell | Å³/atom | k-points | Energy (eV) | Band edges on its mesh (eV) | Pressure (GPa) | Largest force (eV/Å) |
| --- | --- | --- | --- | --- | --- | --- | --- | --- | --- |
| Our DFT code | r2scan+rvv10 | 500 | Cs5Rb6K5Tl5Au6Cl18F9 | 28.840 | 19 | −218873.60268 | 3.2032 6.5438 | −0.030 | 0.0003 |
| Our DFT code | r2scan+rvv10 | 500 | Cs5Rb6K5Tl5Au6Cl18F9 | 29.130 | 19 | −218873.58852 | 3.1022 6.4467 | −0.177 | 0.0008 |
| Our DFT code | r2scan+rvv10 | 500 | Cs5Rb6K5Tl5Au6Cl18F9 | 29.130 | 19 | −218873.58920 | 3.0986 6.4542 | −0.173 | 0.0012 |
| Our DFT code | r2scan+rvv10 | 500 | Cs5Rb6K5Tl5Au6Cl18F9 | 29.130 | 19 | −218873.58848 | 3.1042 6.4414 | −0.185 | 0.0008 |
| Our DFT code | r2scan+rvv10 | 500 | Cs5Rb6K5Tl5Au6Cl18F9 | 28.840 | 19 | −218873.59960 | 3.2002 6.5501 | −0.036 | 0.0009 |
| Our DFT code | r2scan+rvv10 | 500 | Cs5Rb6K5Tl5Au6Cl18F9 | 28.840 | 19 | −218873.59483 | 3.1948 6.5561 | −0.007 | 0.0010 |
| Our DFT code | r2scan+rvv10 | 500 | Cs5Rb6K5Tl5Au6Cl18F9 | 28.840 | 19 | −218873.59674 | 3.2055 6.5404 | −0.025 | 0.0009 |
| Our DFT code | r2scan+rvv10 | 500 | Cs5Rb6K5Tl5Au6Cl18F9 | 28.269 | 19 | −218873.57959 | 3.4142 6.7391 | 0.286 | 0.0017 |
| Our DFT code | r2scan+rvv10 | 500 | Cs5Rb6K5Tl5Au6Cl18F9 | 29.422 | 19 | −218873.56769 | 2.9979 6.3555 | −0.311 | 0.0008 |
| Our DFT code | hse06 | 500 | Cs5Rb6K5Tl5Au6Cl18F9 | 28.840 | 3 | −218622.93756 | 2.8315 6.8319 |  |  |
| Our DFT code | r2scan+rvv10 | 500 | Cs5Rb6K5Tl5Au6Cl18F9 | 28.269 | 6 | −218873.57941 | 3.4009 6.7461 |  |  |
| Our DFT code | r2scan+rvv10 | 500 | Cs5Rb6K5Tl5Au6Cl18F9 | 28.840 | 6 | −218873.60263 | 3.1901 6.5518 |  |  |
| Our DFT code | r2scan+rvv10 | 500 | Cs5Rb6K5Tl5Au6Cl18F9 | 29.422 | 6 | −218873.56762 | 2.9850 6.3645 |  |  |
| Our DFT code | hse06 | 500 | Cs5Rb6K5Tl5Au6Cl18F9 | 28.269 | 3 | −218622.60745 | 3.0471 7.0080 |  |  |
| Our DFT code | hse06 | 500 | Cs5Rb6K5Tl5Au6Cl18F9 | 28.840 | 3 | −218622.93445 | 2.8325 6.8116 |  |  |
| Our DFT code | hse06 | 500 | Cs5Rb6K5Tl5Au6Cl18F9 | 29.422 | 3 | −218623.20107 | 2.6237 6.6229 |  |  |
